# A pull to the peak of the stress for S2: SbWS4F

Its self-consistent runs, the preliminary ones and those for corrections included. Energies and band edges depend on the cutoff and k-points, and different programs and functionals share no zero. A gap that is reported also takes in k-points off these meshes
| Program | Functional | Cutoff (eV) | Cell | Å³/atom | k-points | Energy (eV) | Band edges on its mesh (eV) | Pressure (GPa) | Largest force (eV/Å) |
| --- | --- | --- | --- | --- | --- | --- | --- | --- | --- |
| Our DFT code | r2scan+rvv10 | 500 | W6Sb6S24F6 | 21.677 | 7 | −127952.15935 | 6.5908 8.3623 | 0.000 | 0.0025 |
| Our DFT code | r2scan+rvv10 | 500 | W6Sb6S24F6 | 21.677 | 26 | −127952.15863 | 6.6005 8.3624 | −0.000 | 0.0085 |
| Our DFT code | r2scan+rvv10 | 500 | W6Sb6S24F6 | 21.772 | 11 | −127952.13665 | 6.5211 8.3561 | 0.175 | 0.0027 |
| Our DFT code | r2scan+rvv10 | 500 | W6Sb6S24F6 | 21.990 | 11 | −127952.12602 | 6.4001 8.1538 | −0.310 | 0.0019 |
| Our DFT code | r2scan+rvv10 | 500 | W6Sb6S24F6 | 21.990 | 11 | −127952.12360 | 6.3950 8.1474 | −0.314 | 0.0026 |
| Our DFT code | r2scan+rvv10 | 500 | W6Sb6S24F6 | 21.770 | 11 | −127952.11103 | 6.5282 8.3535 | 0.224 | 0.0015 |
| Our DFT code | r2scan+rvv10 | 500 | W6Sb6S24F6 | 21.770 | 11 | −127952.13157 | 6.5180 8.3665 | 0.211 | 0.0017 |
| Our DFT code | r2scan+rvv10 | 500 | W6Sb6S24F6 | 21.770 | 11 | −127952.12753 | 6.5252 8.3709 | 0.255 | 0.0019 |
| Our DFT code | r2scan+rvv10 | 500 | W6Sb6S24F6 | 21.874 | 11 | −127952.14211 | 6.4640 8.2552 | −0.076 | 0.0019 |
| Our DFT code | r2scan+rvv10 | 500 | W6Sb6S24F6 | 21.874 | 11 | −127952.14211 | 6.4641 8.2562 | −0.076 | 0.0017 |
| Our DFT code | r2scan+rvv10 | 500 | W6Sb6S24F6 | 22.459 | 11 | −127952.05913 | 6.1130 7.9453 | −0.305 | 0.0014 |
| Our DFT code | r2scan+rvv10 | 500 | W6Sb6S24F6 | 22.411 | 11 | −127952.06028 | 6.1394 7.9835 | −0.222 | 0.0021 |
| Our DFT code | r2scan+rvv10 | 500 | W6Sb6S24F6 | 22.408 | 11 | −127952.06047 | 6.1426 7.9824 | −0.231 | 0.0019 |
| Our DFT code | r2scan+rvv10 | 500 | W6Sb6S24F6 | 22.403 | 11 | −127952.06057 | 6.1460 7.9841 | −0.232 | 0.0019 |
| Our DFT code | r2scan+rvv10 | 500 | W6Sb6S24F6 | 23.094 | 11 | −127951.87182 | 5.7356 7.6190 | −0.363 | 0.0244 |
| Our DFT code | r2scan+rvv10 | 500 | W6Sb6S24F6 | 23.094 | 11 | −127951.87496 | 5.7646 7.6110 | −0.371 | 0.0022 |
| Our DFT code | r2scan+rvv10 | 500 | W6Sb6S24F6 | 23.051 | 11 | −127951.88540 | 5.8059 7.6448 | −0.300 | 0.0010 |
| Our DFT code | r2scan+rvv10 | 500 | W6Sb6S24F6 | 22.997 | 11 | −127951.89576 | 5.8137 7.6755 | −0.262 | 0.0016 |
| Our DFT code | r2scan+rvv10 | 500 | W6Sb6S24F6 | 22.890 | 11 | −127951.94364 | 5.8977 7.7475 | −0.226 | 0.0022 |
| Our DFT code | r2scan+rvv10 | 500 | W6Sb6S24F6 | 22.890 | 11 | −127951.94365 | 5.8978 7.7474 | −0.225 | 0.0020 |
| Our DFT code | r2scan+rvv10 | 500 | W6Sb6S24F6 | 22.758 | 11 | −127951.98071 | 5.9820 7.8091 | −0.201 | 0.0020 |
| Our DFT code | r2scan+rvv10 | 500 | W6Sb6S24F6 | 22.559 | 11 | −127952.02221 | 6.0895 7.8855 | −0.230 | 0.0013 |
| Our DFT code | r2scan+rvv10 | 500 | W6Sb6S24F6 | 22.301 | 11 | −127952.03859 | 6.2217 8.0216 | −0.131 | 0.0021 |
| Our DFT code | r2scan+rvv10 | 500 | W6Sb6S24F6 | 22.332 | 11 | −127952.03872 | 6.2082 8.0126 | −0.136 | 0.0017 |
| Our DFT code | r2scan+rvv10 | 500 | W6Sb6S24F6 | 22.362 | 11 | −127952.03853 | 6.1841 7.9975 | −0.176 | 0.0015 |
| Our DFT code | r2scan+rvv10 | 500 | W6Sb6S24F6 | 22.355 | 11 | −127952.03915 | 6.1800 7.9956 | −0.232 | 0.0017 |
| Our DFT code | r2scan+rvv10 | 500 | W6Sb6S24F6 | 22.347 | 11 | −127952.03969 | 6.1870 8.0049 | −0.197 | 0.0016 |
| Our DFT code | r2scan+rvv10 | 500 | W6Sb6S24F6 | 22.342 | 11 | −127952.03972 | 6.1894 8.0071 | −0.200 | 0.0013 |
| Our DFT code | r2scan+rvv10 | 500 | W6Sb6S24F6 | 22.140 | 11 | −127952.11117 | 6.3006 8.1181 | −0.166 | 0.0022 |
| Our DFT code | r2scan+rvv10 | 500 | W6Sb6S24F6 | 22.140 | 11 | −127952.11118 | 6.3006 8.1190 | −0.163 | 0.0019 |
| Our DFT code | r2scan+rvv10 | 500 | W6Sb6S24F6 | 22.444 | 11 | −127952.02987 | 6.1632 7.9546 | −0.198 | 0.0246 |
| Our DFT code | r2scan+rvv10 | 500 | W6Sb6S24F6 | 22.444 | 11 | −127952.04113 | 6.1088 7.9744 | −0.195 | 0.0017 |
| Our DFT code | r2scan+rvv10 | 500 | W6Sb6S24F6 | 22.289 | 11 | −127952.08629 | 6.2097 8.0383 | −0.224 | 0.0029 |
| Our DFT code | r2scan+rvv10 | 500 | W6Sb6S24F6 | 22.178 | 11 | −127952.09693 | 6.2897 8.0941 | −0.185 | 0.0023 |
| Our DFT code | r2scan+rvv10 | 500 | W6Sb6S24F6 | 22.178 | 11 | −127952.09712 | 6.2891 8.0963 | −0.174 | 0.0016 |
| Our DFT code | r2scan+rvv10 | 500 | W6Sb6S24F6 | 22.272 | 11 | −127952.08801 | 6.2229 8.0514 | −0.200 | 0.0015 |
| Our DFT code | r2scan+rvv10 | 500 | W6Sb6S24F6 | 22.578 | 11 | −127952.01846 | 6.0453 7.8966 | −0.265 | 0.0018 |
